# Phonons of MgB4O7 in DFT: MgHg2B12O21

Calculated with VASP (r²SCAN+rVV10) and phonopy.

## The displacements

| Run | Atom | Displacement (Å) | Energy above the undisplaced cell (meV) | Restoring force over displacement (eV/Å²) | Electronic steps |
| --- | --- | --- | --- | --- | --- |
| 1 | B 1 | 0.0200 0.0000 0.0000 | 10.81 | 46.863 | 8 |
| 2 | B 1 | 0.0000 0.0200 0.0000 | 9.22 | 38.904 | 8 |
| 3 | B 1 | 0.0000 0.0000 0.0200 | 9.69 | 40.741 | 8 |
| 4 | B 9 | 0.0200 0.0000 0.0000 | 8.12 | 32.888 | 8 |
| 5 | B 9 | 0.0000 0.0200 0.0000 | 8.83 | 35.655 | 8 |
| 6 | B 9 | 0.0000 0.0000 0.0200 | 6.87 | 27.771 | 8 |
| 7 | B 17 | 0.0200 0.0000 0.0000 | 5.58 | 20.283 | 8 |
| 8 | B 17 | 0.0000 0.0200 0.0000 | 12.14 | 52.616 | 8 |
| 9 | B 17 | 0.0000 0.0000 0.0200 | 12.13 | 53.303 | 8 |
| 10 | B 25 | 0.0200 0.0000 0.0000 | 7.72 | 31.861 | 8 |
| 11 | B 25 | 0.0000 0.0200 0.0000 | 9.25 | 38.228 | 8 |
| 12 | B 25 | 0.0000 0.0000 0.0200 | 8.03 | 32.424 | 8 |
| 13 | O 33 | 0.0200 0.0000 0.0000 | 6.75 | 26.997 | 8 |
| 14 | O 33 | 0.0000 0.0200 0.0000 | 5.81 | 22.535 | 8 |
| 15 | O 33 | 0.0000 0.0000 0.0200 | 8.84 | 37.446 | 8 |
| 16 | O 41 | 0.0200 0.0000 0.0000 | 7.20 | 28.492 | 8 |
| 17 | O 41 | 0.0000 0.0200 0.0000 | 7.30 | 29.518 | 8 |
| 18 | O 41 | 0.0000 0.0000 0.0200 | 6.10 | 22.922 | 8 |
| 19 | O 49 | 0.0200 0.0000 0.0000 | 3.25 | 9.629 | 8 |
| 20 | O 49 | 0.0000 0.0200 0.0000 | 9.86 | 44.158 | 8 |
| 21 | O 49 | 0.0000 0.0000 0.0200 | 6.48 | 23.513 | 8 |
| 22 | O 57 | 0.0200 0.0000 0.0000 | 4.23 | 13.385 | 8 |
| 23 | O 57 | 0.0000 0.0200 0.0000 | 7.06 | 28.091 | 8 |
| 24 | O 57 | 0.0000 0.0000 0.0200 | 10.44 | 44.783 | 8 |
| 25 | O 65 | 0.0200 0.0000 0.0000 | 9.74 | 40.236 | 8 |
| 26 | O 65 | 0.0000 0.0200 0.0000 | 5.59 | 20.289 | 8 |
| 27 | O 65 | 0.0000 0.0000 0.0200 | 5.92 | 22.331 | 8 |
| 28 | O 73 | 0.0200 0.0000 0.0000 | 7.69 | 31.845 | 8 |
| 29 | O 73 | 0.0000 0.0200 0.0000 | 8.01 | 32.618 | 8 |
| 30 | O 73 | 0.0000 0.0000 0.0200 | 5.36 | 19.524 | 8 |
| 31 | O 81 | 0.0200 0.0000 0.0000 | 5.03 | 16.156 | 8 |
| 32 | O 81 | 0.0000 0.0200 0.0000 | 9.50 | 40.176 | 8 |
| 33 | O 81 | 0.0000 0.0000 0.0200 | 7.54 | 30.900 | 8 |
| 34 | Mg 89 | 0.0200 0.0000 0.0000 | 3.52 | 10.295 | 8 |
| 35 | Mg 89 | 0.0000 0.0200 0.0000 | 3.44 | 10.158 | 8 |
| 36 | Mg 89 | 0.0000 0.0000 0.0200 | 3.33 | 9.428 | 8 |
| 37 | B 1 | −0.0200 0.0000 0.0000 | 10.40 | 44.542 | 8 |
| 38 | B 1 | 0.0000 −0.0200 0.0000 | 9.04 | 37.673 | 8 |
| 39 | B 1 | 0.0000 0.0000 −0.0200 | 9.93 | 42.721 | 8 |
| 40 | B 9 | −0.0200 0.0000 0.0000 | 7.82 | 32.146 | 8 |
| 41 | B 9 | 0.0000 −0.0200 0.0000 | 8.57 | 36.711 | 8 |
| 42 | B 9 | 0.0000 0.0000 −0.0200 | 7.21 | 27.932 | 8 |
| 43 | B 17 | −0.0200 0.0000 0.0000 | 5.46 | 20.235 | 8 |
| 44 | B 17 | 0.0000 −0.0200 0.0000 | 12.47 | 55.835 | 8 |
| 45 | B 17 | 0.0000 0.0000 −0.0200 | 11.78 | 51.652 | 8 |
| 46 | B 25 | −0.0200 0.0000 0.0000 | 7.86 | 31.373 | 8 |
| 47 | B 25 | 0.0000 −0.0200 0.0000 | 9.10 | 38.871 | 8 |
| 48 | B 25 | 0.0000 0.0000 −0.0200 | 7.95 | 32.818 | 8 |
| 49 | O 33 | −0.0200 0.0000 0.0000 | 7.32 | 28.662 | 8 |
| 50 | O 33 | 0.0000 −0.0200 0.0000 | 6.08 | 22.240 | 8 |
| 51 | O 33 | 0.0000 0.0000 −0.0200 | 8.77 | 35.893 | 8 |
| 52 | O 41 | −0.0200 0.0000 0.0000 | 7.25 | 29.116 | 8 |
| 53 | O 41 | 0.0000 −0.0200 0.0000 | 7.72 | 30.828 | 8 |
| 54 | O 41 | 0.0000 0.0000 −0.0200 | 6.01 | 22.965 | 8 |
| 55 | O 49 | −0.0200 0.0000 0.0000 | 3.56 | 9.715 | 8 |
| 56 | O 49 | 0.0000 −0.0200 0.0000 | 10.02 | 40.590 | 8 |
| 57 | O 49 | 0.0000 0.0000 −0.0200 | 5.79 | 23.129 | 8 |
| 58 | O 57 | −0.0200 0.0000 0.0000 | 4.09 | 13.594 | 8 |
| 59 | O 57 | 0.0000 −0.0200 0.0000 | 7.12 | 28.097 | 8 |
| 60 | O 57 | 0.0000 0.0000 −0.0200 | 10.73 | 46.452 | 8 |
| 61 | O 65 | −0.0200 0.0000 0.0000 | 9.70 | 42.345 | 8 |
| 62 | O 65 | 0.0000 −0.0200 0.0000 | 5.51 | 20.527 | 8 |
| 63 | O 65 | 0.0000 0.0000 −0.0200 | 6.01 | 22.653 | 8 |
| 64 | O 73 | −0.0200 0.0000 0.0000 | 7.95 | 31.779 | 8 |
| 65 | O 73 | 0.0000 −0.0200 0.0000 | 7.70 | 31.269 | 8 |
| 66 | O 73 | 0.0000 0.0000 −0.0200 | 5.43 | 19.854 | 8 |
| 67 | O 81 | −0.0200 0.0000 0.0000 | 4.33 | 16.010 | 8 |
| 68 | O 81 | 0.0000 −0.0200 0.0000 | 9.27 | 39.052 | 8 |
| 69 | O 81 | 0.0000 0.0000 −0.0200 | 8.06 | 32.419 | 8 |
| 70 | Mg 89 | −0.0200 0.0000 0.0000 | 3.36 | 9.447 | 8 |
| 71 | Mg 89 | 0.0000 −0.0200 0.0000 | 3.65 | 10.637 | 8 |
| 72 | Mg 89 | 0.0000 0.0000 −0.0200 | 3.39 | 9.490 | 8 |

## The run that the report quotes

```
DAV:   2    -0.849907294860E+03    0.97951E-01   -0.45299E-01  7712   0.273E+00    0.159E+00
DAV:   3    -0.849911023246E+03   -0.37284E-02   -0.24397E-01  7544   0.138E+00    0.760E-01
DAV:   4    -0.849907074695E+03    0.39486E-02   -0.12613E-02  7696   0.472E-01    0.472E-01
DAV:   5    -0.849906684201E+03    0.39049E-03   -0.91568E-03  7408   0.389E-01    0.607E-02
DAV:   6    -0.849906705125E+03   -0.20924E-04   -0.33235E-04  7560   0.708E-02    0.349E-02
DAV:   7    -0.849906745140E+03   -0.40014E-04   -0.79753E-05  7560   0.298E-02    0.135E-02
DAV:   8    -0.849906747630E+03   -0.24905E-05   -0.61389E-06  4576   0.180E-02
   1 F= -.84990675E+03 E0= -.84990675E+03  d E =-.321464E-12
```

```
  FREE ENERGIE OF THE ION-ELECTRON SYSTEM (eV)
  ---------------------------------------------------
  free  energy   TOTEN  =      -849.90674763 eV

  energy  without entropy=     -849.90674763  energy(sigma->0) =     -849.90674763
 POSITION                                       TOTAL-FORCE (eV/Angst)
 -----------------------------------------------------------------------------------
      1.42178      5.36603      6.35788         0.002744      0.020711      0.026787
      5.37581      7.46155      7.32101         0.004015      0.005246     -0.000283
      6.48629      1.09017      0.48157         0.005541     -0.010087      0.013020
      2.53226      3.18569     13.19733         0.003096     -0.002146     -0.000230
      6.48629      3.18569      7.32101         0.002464     -0.002472      0.002381
      2.53226      1.09017      6.35788         0.000826     -0.007118     -0.006291
      1.42178      7.46155     13.19733         0.000571      0.005857      0.005653
      5.37581      5.36603      0.48157        -0.004361      0.003326     -0.006345
      7.73347      4.87770      4.57565        -0.046759     -0.107084      0.105995
      3.77944      7.94988      9.10325        -0.004208      0.011064     -0.008016
      0.17459      0.60184      2.26380         0.017718     -0.107154      0.044302
      4.12863      3.67402     11.41509         0.005436      0.008691      0.008193
      0.17459      3.67402      9.10325         0.005656      0.009280     -0.005933
      4.12863      0.60184      4.57565         0.000762     -0.011869      0.008364
      7.73347      7.94988     11.41509        -0.004176      0.010977      0.009139
      3.77944      4.87770      2.26380        -0.002617     -0.011724     -0.009290
      0.34852      7.09923      3.61818         0.075077      1.114800     -0.046531
      4.30255      5.70835     10.06072        -0.002279      0.003147      0.004627
      7.55955      2.84337      3.22127         0.006732     -0.045808     -0.000270
      3.60552      1.43249     10.45763         0.002635      0.000848     -0.002376
      7.55955      1.43249     10.06072         0.002379      0.000592      0.003816
      3.60552      2.84337      3.61818         0.004326     -0.014987     -0.002528
      0.34852      5.70835     10.45763        -0.002811      0.003147     -0.003231
      4.30255      7.11923      3.22127        -0.004707      0.015225      0.001290
      7.39171      6.79800      5.93161         0.020503      0.058438     -0.013811
      3.43768      6.02958      7.74729         0.007340      0.009528      0.006187
      0.51636      2.52214      0.90784         0.000448     -0.024281     -0.001934
      4.47039      1.75372     12.77106        -0.003643      0.002607     -0.000550
      0.51636      1.75372      7.74729        -0.003231      0.001173      0.001805
      4.47039      2.52214      5.93161        -0.005854     -0.012614     -0.002016
      7.39171      6.02958     12.77106         0.007594      0.009253     -0.005650
      3.43768      6.79800      0.90784         0.003328      0.008737      0.002437
      1.04479      4.60523      5.32034        -0.003135      0.014084     -0.035326
      4.99882      8.22235      8.35856         0.006636     -0.007159     -0.001925
      6.86328      0.32937      1.51911        -0.026920      0.020946     -0.020355
      2.90924      3.94649     12.15979        -0.009014     -0.006088      0.002960
      6.86328      3.94649      8.35856        -0.009302     -0.006006     -0.004473
      2.90924      0.32937      5.32034        -0.004398      0.009831      0.007372
      1.04479      8.22235     12.15979         0.007655     -0.008150      0.001908
      4.99882      4.60523      1.51911         0.010263      0.006909      0.000842
      0.63561      6.41770      6.80031         0.007632     -0.015680      0.004248
      4.58964      6.40988      6.87858        -0.001899     -0.010536     -0.000188
      7.27246      2.14184      0.03914         0.001933      0.014858     -0.000479
      3.31842      2.13402     13.63976        -0.000274     -0.003864     -0.002634
      7.27246      2.13402      6.87858        -0.000941     -0.002938      0.001651
      3.31842      2.14184      6.80031         0.001915      0.011380     -0.000543
      0.63561      6.40988     13.63976        -0.003766     -0.013693     -0.000485
      4.58964      6.41770      0.03914         0.000750      0.001279      0.003494
      0.24585      5.76520      3.37565        -0.018116     -0.492732     -0.091562
      4.19988      7.06238     10.30325         0.007362     -0.016261      0.015801
      7.66222      1.48934      3.46380        -0.016819      0.055145      0.018521
      3.70819      2.78652     10.21510        -0.007542     -0.014368     -0.016519
      7.66222      2.78652     10.30325        -0.007354     -0.014158      0.015231
      3.70819      1.48934      3.37565        -0.005536      0.023132     -0.015347
      0.24585      7.06238     10.21510         0.007499     -0.016327     -0.016558
      4.19988      5.76520      3.46380         0.007675      0.008171      0.017611
      7.88639      7.65217      4.82590         0.038302     -0.210485     -0.131007
      3.93236      5.17541      8.85300        -0.003924     -0.002624     -0.003477
      0.02168      3.37631      2.01355         0.003447      0.026839      0.006076
      3.97571      0.89955     11.66535         0.002355     -0.001275     -0.000093
      0.02168      0.89955      8.85300         0.003387     -0.001069     -0.000754
      3.97571      3.37631      4.82590         0.002698      0.006800      0.000847
      7.88639      5.17541     11.66535        -0.004318     -0.002820      0.001392
      3.93236      7.65217      2.01355         0.001648     -0.005919     -0.001546
      6.58618      7.71629      6.71384        -0.018451     -0.006945      0.012930
      2.63214      5.11130      6.96506        -0.013740     -0.001004     -0.007623
      1.32189      3.44043      0.12561         0.006946      0.003017      0.001687
      5.27592      0.83543     13.55328         0.003152      0.003396     -0.005196
      1.32189      0.83543      6.96506         0.007217      0.004488      0.003298
      5.27592      3.44043      6.71384         0.008606      0.000658     -0.001174
      6.58618      5.11130     13.55328        -0.007991      0.001680      0.004859
      2.63214      7.71629      0.12561        -0.005031     -0.006959     -0.004335
      6.76891      5.63547      5.37706         0.016610     -0.028296     -0.029292
      2.81488      7.19211      8.30183         0.005745      0.001849     -0.001310
      1.13916      1.35961      1.46238        -0.004757      0.015662     -0.008553
      5.09319      2.91625     12.21651        -0.005955      0.005896     -0.000487
      1.13916      2.91625      8.30183        -0.005722      0.006184     -0.000996
      5.09319      1.35961      5.37706        -0.005661      0.000759      0.002048
      6.76891      7.19211     12.21651         0.005323      0.002013      0.000591
      2.81488      5.63547      1.46238        -0.001123     -0.011407      0.007139
      4.77043      7.93560      4.18856        -0.017818     -0.008150      0.006473
      0.81640      4.89198      9.49034        -0.016199      0.001890     -0.008586
      3.13764      3.65974      2.65089         0.011166      0.004604     -0.009060
      7.09167      0.61612     11.02801         0.016380      0.002648      0.007496
      3.13764      0.61612      9.49034         0.014886      0.002307     -0.008222
      7.09167      3.65974      4.18856         0.023262      0.036030      0.009032
      4.77043      4.89198     11.02801        -0.014932      0.002760      0.007653
      0.81640      7.93560      2.65089        -0.095181     -0.284231      0.195196
      4.85535      5.12984      5.32612        -0.007024      0.002780      0.005094
      0.90132      7.69775      8.35277        -0.001832     -0.001421     -0.002476
      3.05271      0.85397      1.51332        -0.010242     -0.004871      0.005386
      7.00674      3.42189     12.16557         0.001333     -0.005536      0.001064
      3.05271      3.42189      8.35277         0.001698     -0.005136      0.000541
      7.00674      0.85397      5.32612         0.012815     -0.017278     -0.016901
      4.85535      7.69775     12.16557        -0.001397     -0.000900      0.002055
      0.90132      5.12984      1.51332         0.015472     -0.009016     -0.051724
 -----------------------------------------------------------------------------------
    total drift:                               -0.000071      0.000259      0.000041
```

## Frequencies at the wave vectors that the supercell holds, in THz
